# Excerpts of the magnetic runs: Ho2Re3H18 (part 4 of 4)

These runs are our DFT code's, and start from VASP's structure. Unless another functional is named they are based on r²SCAN, with a Hubbard U where the polymorph has one.

The nominal charges in Ho2Re3H18 are Ho +3, Re +4 and H -1.

The order that is called the lowest from here on, polymorph S7
udud in 100/010/001


Our DFT code, HSE06, polymorph S7, the lowest order, run in supercell 100/020/001
Crystal: 92 atoms, lattice volume = 699.236 Å³
Magnetization: 0.0000 μB (210.0000 up, 210.0000 down)
Absolute magnetization: 32.4759 μB (∫|ρ↑−ρ↓|, with the PAW one-centre terms)
E sigma→0 (E₀):  -222152.103118 eV

Our DFT code, HSE06, polymorph S7, a rival (ududdudu in 100/020/001), run in supercell 100/020/001
Crystal: 92 atoms, lattice volume = 699.236 Å³
Magnetization: 0.0000 μB (210.0000 up, 210.0000 down)
Absolute magnetization: 32.4804 μB (∫|ρ↑−ρ↓|, with the PAW one-centre terms)
E sigma→0 (E₀):  -222152.103172 eV

That rival above the lowest order, polymorph S7. It is the closest among the orders that fit one supercell with the lowest, kept their moments before the hybrid and differ from it in the fitted pairs' alignments. The hybrid's difference is rounded to a hundredth of a meV
functional  meV a primitive cell
r²SCAN+U    0.020
HSE06       -0.030



The lowest order after its own relaxation in r²SCAN+U+D4, polymorph S7
state         atoms  volume (Å³ an atom)  space group  E (eV)         gap (eV)  moments (μB)
lowest order  46     7.6                  P1           -111177.25544  1.683     Ho +3.96,-3.95,+3.97,-3.97 Re -0.00,-0.00,-0.00,+0.00,+0.00,-0.00



Our DFT code, the lowest of the runs with spin–orbit coupling, polymorph S7. Fully relativistic potentials give this energy a zero of its own.
  R²SCAN+U gives a shell that isn't half full too little orbital moment, in an f shell by several times, so its orbital and total
  moments here are unreliable
Magnetization: |M| = 0.0022 μB,  M = (-0.0008, +0.0018, +0.0010) μB
E sigma→0 (E₀):  -110942.997479 eV
--- Hubbard shell moments (per corrected site; Tr N in electrons; μ in μ_B) ---
  shell 0 (Ho): Tr N=10.0079  μ_S=(+2.7487, -0.0001, +2.7490)  μ_L=(+0.7465, -0.0011, +0.7511)  μ=(+3.4953, -0.0012, +3.5001)
  shell 1 (Ho): Tr N=10.0098  μ_S=(-2.7476, +0.0000, -2.7479)  μ_L=(-0.7456, -0.0001, -0.7503)  μ=(-3.4932, -0.0001, -3.4982)
  shell 2 (Ho): Tr N=10.0049  μ_S=(+2.7496, -0.0001, +2.7495)  μ_L=(+0.7488, -0.0008, +0.7481)  μ=(+3.4984, -0.0009, +3.4975)
  shell 3 (Ho): Tr N=10.0040  μ_S=(-2.7504, +0.0002, -2.7505)  μ_L=(-0.7503, +0.0027, -0.7502)  μ=(-3.5007, +0.0030, -3.5006)
  shell 4 (Re): Tr N=6.1476  μ_S=(-0.0003, -0.0003, -0.0003)  μ_L=(+0.0004, +0.0003, +0.0003)  μ=(+0.0001, +0.0000, +0.0000)
  (the other shells' lines are left out)

Our DFT code, high-frequency dielectric tensor by linear response in HSE06, polymorph S7, and the hybrid's share of exact exchange
  6.888   -0.275   -0.049
 -0.277    6.917   -0.236
 -0.050   -0.236    6.672
3 / trace = 3 / 20.477 = 0.147
Our DFT code warned that the k-mesh looks too coarse for this response.

On the structure relaxed in r2SCAN+EpsX+D4, polymorph S7 (46 atoms, P1, 7.489 Å³ an atom). The gaps are between the points of a coarse k-mesh, and so are upper limits
method and order                E (eV)         gap (eV)  net moment (μB)  moments (μB)
r2SCAN+EpsX+D4, lowest order    -111176.63216  2.243     0.0              Ho +3.97,-3.95,+3.97,-3.97 Re -0.00,-0.00,-0.00,+0.00,+0.00,-0.00
r2SCAN+EpsX+D4, parallel spins  -111176.63165  2.215     16.0             Ho +3.97,+3.95,+3.97,+3.97 Re -0.00,-0.01,-0.00,-0.01,-0.00,-0.00
HSE06+D4, lowest order          -111082.72587  2.074     0.0              Ho +3.96,-3.94,+3.96,-3.96 Re -0.00,-0.00,-0.00,+0.00,+0.00,-0.00

The lowest order's own cell after that relaxation, and its moments over 0.3 μB, polymorph S7
a =   4.7047   0.0132   0.0170  (Å; length 4.705)
b =   2.3335   8.2788  -0.0221  (Å; length 8.601)
c =   0.2646   2.5376   8.8429  (Å; length 9.204)
element  fractional position   moment (μB)
Ho       0.7426 0.7679 0.9476  +3.97
Ho       0.3994 0.4548 0.7671  -3.95
Ho       0.7463 0.7871 0.4672  +3.97
Ho       0.4294 0.4228 0.3119  -3.97

Starting structure, polymorph S70, from a relaxation in r²SCAN+rVV10 that was later run again
atoms  volume (Å³ an atom)
46     7.306

Our DFT code, linear response in r²SCAN+U, polymorph S70, in a first state, with U in = Ho 4.0 eV, Re 4.0 eV, cell repeated 2×1×1
Crystal: 92 atoms, lattice volume = 672.195 Å³
The response gave no U.

Our DFT code, linear response in r²SCAN+U, polymorph S70, in the lowest state of an earlier search, with U in = Ho 4.0 eV, Re 4.0 eV, cell repeated 2×1×1
Crystal: 92 atoms, lattice volume = 672.195 Å³
The response gave no U.

Mean energy of the shell's filled levels (eV), polymorph S70, and the U at which r²SCAN+U meets HSE06: U in + (HSE06 − at U in) / (at U in + 1 − at U in)
element  measured from                      HSE06  at U in  at U in + 1  U (eV)
Ho       the mean of the filled H s levels  -1.66  -2.074   -2.701       3.34
Re       the mean of the filled H s levels  2.237  1.744    1.606        none

Our DFT code, linear response in r²SCAN+U, polymorph S70, in the lowest state of the search below, with U in = Ho 3.34 eV, Re 4.0 eV, cell repeated 2×1×1
Crystal: 92 atoms, lattice volume = 672.195 Å³
The response gave no U.

Mean energy of the shell's filled levels (eV), polymorph S70, and the U at which r²SCAN+U meets HSE06: U in + (HSE06 − at U in) / (at U in + 1 − at U in)
element  measured from                      HSE06  at U in  at U in + 1  U (eV)
Ho       the mean of the filled H s levels  -1.66  -1.674   -2.322       3.32
Re       the mean of the filled H s levels  2.237  1.743    1.605        none

U by element, polymorph S70. The U used comes from the state before the last search, as the mean over that element's sites, and the last column is how far it moves when recalculated in that search's lowest state
element  U used (eV)  from                           change (eV)
Ho       3.34         matched to HSE06               -0.02
Re       4.0          not calculated: a trial value  no usable value

Occupation-matrix control in r²SCAN+U, polymorph S70, Ho with 10 electrons: 47 of 48 starts converged (its two orbital bases give 63 distinct high-spin fillings), and the lowest 10 are listed.
  
start                                                                     above lowest (eV an ion)  gap (eV)  moments (μB)
↑ z3 xz2 yz2 z(x2-y2) xyz x(x2-3y2) y(3x2-y2), ↓ yz2 xyz x(x2-3y2)        0.0000                    0.00      Ho |m| 3.96 to 3.97 Re |m| 0.00 to 0.17
↑ x3 y3 z3 x(y2-z2) y(z2-x2) z(x2-y2) xyz, ↓ z3 z(x2-y2) xyz              0.0029                    0.00      Ho |m| 3.96 to 3.97 Re |m| 0.00 to 0.07
↑ x3 y3 z3 x(y2-z2) y(z2-x2) z(x2-y2) xyz, ↓ x3 y(z2-x2) xyz              0.0029                    0.00      Ho |m| 3.96 to 3.97 Re |m| 0.00 to 0.07
↑ x3 y3 z3 x(y2-z2) y(z2-x2) z(x2-y2) xyz, ↓ y3 z3 x(y2-z2)               0.0029                    0.00      Ho |m| 3.96 to 3.97 Re |m| 0.00 to 0.07
↑ x3 y3 z3 x(y2-z2) y(z2-x2) z(x2-y2) xyz, ↓ x3 y(z2-x2) z(x2-y2)         0.0050                    0.00      Ho |m| 3.96 to 3.97 Re |m| 0.00 to 0.17
↑ z3 xz2 yz2 z(x2-y2) xyz x(x2-3y2) y(3x2-y2), ↓ z3 xz2 xyz               0.0051                    0.00      Ho |m| 3.96 to 3.97 Re |m| 0.00 to 0.06
↑ z3 xz2 yz2 z(x2-y2) xyz x(x2-3y2) y(3x2-y2), ↓ z3 yz2 xyz               0.0051                    0.00      Ho |m| 3.96 to 3.97 Re |m| 0.00 to 0.06
↑ x3 y3 z3 x(y2-z2) y(z2-x2) z(x2-y2) xyz, ↓ x3 z3 y(z2-x2)               0.0051                    0.00      Ho |m| 3.96 to 3.97 Re |m| 0.00 to 0.06
↑ x3 y3 z3 x(y2-z2) y(z2-x2) z(x2-y2) xyz, ↓ x3 x(y2-z2) xyz              0.0051                    0.00      Ho |m| 3.96 to 3.97 Re |m| 0.00 to 0.06
↑ z3 xz2 yz2 z(x2-y2) xyz x(x2-3y2) y(3x2-y2), ↓ xyz x(x2-3y2) y(3x2-y2)  0.0051                    0.00      Ho |m| 3.96 to 3.97 Re |m| 0.00 to 0.06

Occupation-matrix control in r²SCAN+U, polymorph S70, Re with 3 electrons on three of the cell's six Re ions, over which the whole cell's energy is shared, while the others start as they last ended: 12 of 12 starts converged, and the lowest 12 end within 1 meV an ion of each other
above lowest (eV an ion)  gap (eV)  moments (μB)
0.0000                    0.00      Ho |m| 3.96 to 3.97 Re |m| 0.00 to 0.17

Occupation-matrix control in r²SCAN+U, polymorph S70, Re with 4 electrons on two of the cell's six Re ions, over which the whole cell's energy is shared, while the others start as they last ended: 9 of 9 starts converged, and the lowest 9 end within 1 meV an ion of each other
above lowest (eV an ion)  gap (eV)  moments (μB)
0.0000                    0.00      Ho |m| 3.96 to 3.97 Re |m| 0.00 to 0.17

Occupation-matrix control in r²SCAN+U, polymorph S70, Re with 2 electrons on one of the cell's six Re ions, over which the whole cell's energy is shared, while the others start as they last ended: 12 of 12 starts converged (the shell has 10 high-spin fillings), and the lowest 10 are listed
start               above lowest (eV an ion)  gap (eV)  moments (μB)
↑ yz x2-y2, ↓ none  0.0000                    0.00      Ho |m| 3.96 to 3.97 Re |m| 0.00 to 0.17
↑ x2-y2 xy, ↓ none  0.0000                    0.00      Ho |m| 3.96 to 3.97 Re |m| 0.00 to 0.17
↑ z2, ↓ z2          0.0000                    0.00      Ho |m| 3.96 to 3.97 Re |m| 0.00 to 0.17
↑ x2-y2, ↓ x2-y2    0.0123                    0.00      Ho |m| 3.96 to 3.97 Re |m| 0.00 to 0.07
↑ xz xy, ↓ none     0.3970                    0.00      Ho |m| 3.96 to 3.97 Re |m| 0.00 to 0.40
↑ xz yz, ↓ none     0.3971                    0.00      Ho |m| 3.96 to 3.97 Re |m| 0.00 to 0.40
↑ z2 x2-y2, ↓ none  0.3974                    0.00      Ho |m| 3.96 to 3.97 Re |m| 0.00 to 0.40
↑ z2 xz, ↓ none     0.3974                    0.00      Ho |m| 3.96 to 3.97 Re |m| 0.00 to 0.40
↑ z2 yz, ↓ none     0.3975                    0.00      Ho |m| 3.96 to 3.97 Re |m| 0.00 to 0.40
↑ z2 xy, ↓ none     0.3975                    0.00      Ho |m| 3.96 to 3.97 Re |m| 0.00 to 0.40

U-ramping in r²SCAN+U, polymorph S70
share of U  E (eV)         gap (eV)
0           -111195.61458  0.026
0.1         -111192.8887   0.041
0.2         -111190.18925  0.038
0.4         -111184.86136  0.027
0.6         -111179.62327  0.0
0.8         -111174.48258  0.0
1           -111169.41425  0.0

The routes to the ground state at that U, polymorph S70. Each is named for its start, which the run is free to leave. The fillings tried have the nominal charge's count of electrons, or one within an electron of it. Where none of them beat the state that the search began with, an element's lowest filling is that state's
route                          E (eV)         gap (eV)  moments (μB)
lowest of all                  -111169.45008  0.0       Ho +3.97,+3.97,+3.96,+3.97 Re +0.04,-0.01,-0.00,+0.17,+0.05,-0.01
each element's lowest filling  -111169.45008  0.0       Ho +3.97,+3.97,+3.96,+3.97 Re +0.04,-0.01,-0.00,+0.17,+0.05,-0.01
Our code's search              -111169.43447  0.0       Ho +3.97,+3.96,-3.96,-3.97 Re -0.00,-0.00,+0.00,-0.07,-0.02,+0.00
U-ramping                      -111169.41425  0.0       Ho +3.96,+3.96,+3.96,-3.97 Re -0.01,+0.00,-0.00,-0.07,-0.02,-0.00

Unlike fillings after relaxation of the cell and atoms in r²SCAN+U+D4, polymorph S70. The spin orders are calculated on filling 1
state      atoms  volume (Å³ an atom)  space group  E (eV)         gap (eV)  moments (μB)
filling 1  46     7.393                P1           -111172.35609  0.0       Ho +3.97,+3.97,+3.96,+3.97 Re +0.05,-0.01,-0.00,+0.16,+0.05,-0.01
filling 2  46     7.395                P1           -111172.35509  0.0       Ho +3.97,+3.97,+3.96,+3.97 Re +0.05,-0.01,-0.00,+0.16,+0.05,-0.01

The primitive cell to which the supercells and wavevectors below refer, and its spins, polymorph S70
a =   4.5355   0.0133  -0.0043  (Å; length 4.535)
b =   0.0045   4.7761  -0.0412  (Å; length 4.776)
c =  -0.1186  -1.1547  15.7104  (Å; length 15.753)
element  fractional position   moment (μB)
Ho       0.0379 0.5244 0.2512  +3.97
Ho       0.5166 0.8968 0.7575  +3.97
Ho       0.0234 0.4134 0.5856  +3.96
Ho       0.5290 0.9825 0.0832  +3.97
smaller moments, which no order below turns over: Re +0.16


The order that is called the lowest from here on, polymorph S70
uudu in 100/010/001

Orders of polymorph S70 that are left out of that ranking and of the fit
supercell    spins  above parallel (meV a primitive cell)  why
100/010/001  uddd   11.601                                 It lies far off the others' fit, as when an f shell's orbitals turn.
100/010/001  udud   11.649                                 It lies far off the others' fit, as when an f shell's orbitals turn.


Our DFT code, HSE06, polymorph S70, the lowest order, run in supercell 101/010/002
Crystal: 92 atoms, lattice volume = 680.196 Å³
Magnetization: 16.3333 μB (218.1667 up, 201.8333 down)
Absolute magnetization: 32.9029 μB (∫|ρ↑−ρ↓|, with the PAW one-centre terms)
E sigma→0 (E₀):  -222151.081398 eV

Our DFT code, HSE06, polymorph S70, a rival (uuuuuddu in 101/010/002), run in supercell 101/010/002
Crystal: 92 atoms, lattice volume = 680.196 Å³
Magnetization: 16.3333 μB (218.1667 up, 201.8333 down)
Absolute magnetization: 32.8773 μB (∫|ρ↑−ρ↓|, with the PAW one-centre terms)
E sigma→0 (E₀):  -222151.080063 eV


No Monte Carlo for polymorph S70, as the fit doesn't determine the couplings: it misses an order that is left out by over two fifths of the rms energy
range of the orders' energies, a spin, over k_B (K): 18.4

The lowest order after its own relaxation in r²SCAN+U+D4, polymorph S70
state         atoms  volume (Å³ an atom)  space group  E (eV)       gap (eV)  moments (μB)
lowest order  46     7.393                P1           -111172.357  0.0       Ho +3.97,+3.97,-3.96,+3.97 Re +0.05,-0.01,-0.00,+0.16,+0.05,+0.00



Our DFT code, the lowest of the runs with spin–orbit coupling, polymorph S70. Fully relativistic potentials give this energy a zero of its own.
  R²SCAN+U gives a shell that isn't half full too little orbital moment, in an f shell by several times, so its orbital and total
  moments here are unreliable
Magnetization: |M| = 8.1103 μB,  M = (+5.6806, +0.0036, +5.7886) μB
E sigma→0 (E₀):  -110938.024464 eV
--- Hubbard shell moments (per corrected site; Tr N in electrons; μ in μ_B) ---
  shell 0 (Ho): Tr N=10.0073  μ_S=(+2.7486, +0.0001, +2.7486)  μ_L=(+0.7558, -0.0002, +0.7544)  μ=(+3.5043, -0.0002, +3.5030)
  shell 1 (Ho): Tr N=10.0135  μ_S=(+2.7446, +0.0001, +2.7446)  μ_L=(+0.7531, +0.0016, +0.7533)  μ=(+3.4977, +0.0017, +3.4980)
  shell 2 (Ho): Tr N=10.0086  μ_S=(-2.7479, -0.0001, -2.7480)  μ_L=(-0.7493, +0.0007, -0.7508)  μ=(-3.4972, +0.0007, -3.4987)
  shell 3 (Ho): Tr N=10.0120  μ_S=(+2.7456, -0.0001, +2.7457)  μ_L=(+0.7512, -0.0008, +0.7522)  μ=(+3.4968, -0.0009, +3.4979)
  shell 4 (Re): Tr N=6.2581  μ_S=(+0.0207, +0.0095, +0.0391)  μ_L=(+0.0023, +0.0086, -0.0025)  μ=(+0.0230, +0.0181, +0.0366)
  (the other shells' lines are left out)

On the structure relaxed in HSE06+D4, polymorph S70 (46 atoms, P1, 7.13 Å³ an atom). The gaps are between the points of a coarse k-mesh, and so are upper limits
method and order          E (eV)         gap (eV)  net moment (μB)  moments (μB)
HSE06+D4, lowest order    -111082.46875  0.0       8.22             Ho +3.97,+3.96,-3.96,+3.97 Re +0.01,-0.00,-0.00,+0.05,+0.01,+0.00
HSE06+D4, parallel spins  -111082.4683   0.0       16.22            Ho +3.97,+3.96,+3.96,+3.97 Re +0.01,-0.00,+0.00,+0.05,+0.01,-0.00

The lowest order's own cell after that relaxation, and its moments over 0.3 μB, polymorph S70
a =   4.4929   0.0102  -0.0011  (Å; length 4.493)
b =   0.0013   4.7103  -0.0148  (Å; length 4.710)
c =  -0.1063  -1.0541  15.5017  (Å; length 15.538)
element  fractional position   moment (μB)
Ho       0.0292 0.5190 0.2521  +3.97
Ho       0.5198 0.9171 0.7582  +3.96
Ho       0.0168 0.4221 0.5847  -3.96
Ho       0.5265 0.9891 0.0828  +3.97

Starting structure, polymorph S9, as r²SCAN+rVV10 relaxed it
atoms  volume (Å³ an atom)
46     7.729

Our DFT code, linear response in r²SCAN+U, polymorph S9, in a first state, with U in = Ho 4.0 eV, Re 4.0 eV, cell repeated 1×1×1
Crystal: 46 atoms, lattice volume = 355.555 Å³
Ho (atom 36 and its equivalents): n₀ = 9.9975, χ₀ = -0.0170 eV⁻¹, χ = -0.0168 eV⁻¹, U = 0.488 eV
Ho (atom 37 and its equivalents): n₀ = 10.0019, χ₀ = -0.0200 eV⁻¹, χ = -0.0196 eV⁻¹, U = 0.727 eV
Ho (atom 38 and its equivalents): n₀ = 10.0007, χ₀ = -0.0177 eV⁻¹, χ = -0.0175 eV⁻¹, U = 0.556 eV
Ho (atom 39 and its equivalents): n₀ = 9.9971, χ₀ = -0.0162 eV⁻¹, χ = -0.0161 eV⁻¹, U = 0.458 eV
Re (atom 40 and its equivalents): n₀ = 6.0617, χ₀ = -0.5079 eV⁻¹, χ = -0.2012 eV⁻¹, U = 2.990 eV
Re (atom 41 and its equivalents): n₀ = 6.2601, χ₀ = -0.4929 eV⁻¹, χ = -0.1861 eV⁻¹, U = 3.335 eV
Re (atom 42 and its equivalents): n₀ = 6.2317, χ₀ = -0.4908 eV⁻¹, χ = -0.1853 eV⁻¹, U = 3.345 eV
Re (atom 43 and its equivalents): n₀ = 6.1321, χ₀ = -0.4937 eV⁻¹, χ = -0.1918 eV⁻¹, U = 3.185 eV
(the other sites' lines are left out, though they count in each element's mean)

Mean energy of the shell's filled levels (eV), polymorph S9, and the U at which r²SCAN+U meets HSE06: U in + (HSE06 − at U in) / (at U in + 1 − at U in)
element  measured from                      HSE06   at U in  at U in + 1  U (eV)
Ho       the mean of the filled H s levels  -1.938  -2.294   -2.855       3.37

Our DFT code, linear response in r²SCAN+U, polymorph S9, in the lowest state of the search below, with U in = Ho 3.37 eV, Re 3.25 eV, cell repeated 1×1×1
Crystal: 46 atoms, lattice volume = 355.555 Å³
Ho (atom 36 and its equivalents): n₀ = 10.0034, χ₀ = -0.0239 eV⁻¹, χ = -0.0234 eV⁻¹, U = 0.855 eV
Ho (atom 37 and its equivalents): n₀ = 10.0083, χ₀ = -0.0263 eV⁻¹, χ = -0.0255 eV⁻¹, U = 1.149 eV
Ho (atom 38 and its equivalents): n₀ = 10.0056, χ₀ = -0.0220 eV⁻¹, χ = -0.0216 eV⁻¹, U = 0.720 eV
Ho (atom 39 and its equivalents): n₀ = 10.0017, χ₀ = -0.0201 eV⁻¹, χ = -0.0198 eV⁻¹, U = 0.545 eV
Re (atom 40 and its equivalents): n₀ = 6.0627, χ₀ = -0.5223 eV⁻¹, χ = -0.2028 eV⁻¹, U = 3.003 eV
Re (atom 41 and its equivalents): n₀ = 6.2475, χ₀ = -0.5131 eV⁻¹, χ = -0.1888 eV⁻¹, U = 3.337 eV
Re (atom 42 and its equivalents): n₀ = 6.2232, χ₀ = -0.5050 eV⁻¹, χ = -0.1871 eV⁻¹, U = 3.351 eV
Re (atom 43 and its equivalents): n₀ = 6.1234, χ₀ = -0.5021 eV⁻¹, χ = -0.1928 eV⁻¹, U = 3.192 eV
(the other sites' lines are left out, though they count in each element's mean)

Mean energy of the shell's filled levels (eV), polymorph S9, and the U at which r²SCAN+U meets HSE06: U in + (HSE06 − at U in) / (at U in + 1 − at U in)
element  measured from                      HSE06   at U in  at U in + 1  U (eV)
Ho       the mean of the filled H s levels  -1.938  -1.89    -2.462       3.45

U by element, polymorph S9. The U used comes from the state before the last search, as the mean over that element's sites, and the last column is how far it moves when recalculated in that search's lowest state
element  U used (eV)  from              change (eV)
Ho       3.37         matched to HSE06  0.08
Re       3.25         linear response   0.01

Occupation-matrix control in r²SCAN+U, polymorph S9, Ho with 10 electrons: 48 of 48 starts converged, and the lowest 13 end within 1 meV an ion of each other.
  
above lowest (eV an ion)  gap (eV)  moments (μB)
0.0000                    1.52      Ho |m| 3.96 to 3.97 Re |m| 0.00 to 0.01

Occupation-matrix control in r²SCAN+U, polymorph S9, Re with 2 electrons on three of the cell's six Re ions, over which the whole cell's energy is shared, while the others start as they last ended: 12 of 12 starts converged (the shell has 10 high-spin fillings), and the lowest 10 are listed
start               above lowest (eV an ion)  gap (eV)  moments (μB)
↑ z2 xy, ↓ none     0.0000                    1.52      Ho |m| 3.96 to 3.97 Re |m| 0.00 to 0.01
↑ z2 yz, ↓ none     0.0000                    1.52      Ho |m| 3.96 to 3.97 Re |m| 0.00 to 0.01
↑ yz xy, ↓ none     0.0000                    1.52      Ho |m| 3.96 to 3.97 Re |m| 0.00 to 0.01
↑ x2-y2 xy, ↓ none  0.0000                    1.52      Ho |m| 3.96 to 3.97 Re |m| 0.00 to 0.01
↑ z2 xz, ↓ none     0.0000                    1.52      Ho |m| 3.96 to 3.97 Re |m| 0.00 to 0.01
↑ xz xy, ↓ none     0.0000                    1.52      Ho |m| 3.96 to 3.97 Re |m| 0.00 to 0.01
↑ xz yz, ↓ none     0.0000                    1.52      Ho |m| 3.96 to 3.97 Re |m| 0.00 to 0.01
↑ z2, ↓ z2          0.0000                    1.52      Ho |m| 3.96 to 3.97 Re |m| 0.00 to 0.01
↑ xy, ↓ xy          0.0000                    1.52      Ho |m| 3.96 to 3.97 Re |m| 0.00 to 0.01
↑ z2 x2-y2, ↓ none  0.2371                    0.60      Ho |m| 3.96 to 3.97 Re |m| 0.00 to 0.47

Occupation-matrix control in r²SCAN+U, polymorph S9, Re with 4 electrons on three of the cell's six Re ions, over which the whole cell's energy is shared, while the others start as they last ended: 9 of 9 starts converged, and the lowest 9 end within 1 meV an ion of each other
above lowest (eV an ion)  gap (eV)  moments (μB)
0.0000                    1.52      Ho |m| 3.96 to 3.97 Re |m| 0.00 to 0.01

U-ramping in r²SCAN+U, polymorph S9
share of U  E (eV)         gap (eV)
0           -111195.75129  0.122
0.1         -111193.50908  0.18
0.2         -111191.29093  0.277
0.4         -111186.91815  0.544
0.6         -111182.61707  0.807
0.8         -111178.37844  1.164
1           -111174.19339  1.515

The routes to the ground state at that U, polymorph S9. Each is named for its start, which the run is free to leave. The fillings tried have the nominal charge's count of electrons, or one within an electron of it. Where none of them beat the state that the search began with, an element's lowest filling is that state's
route                          E (eV)         gap (eV)  moments (μB)
lowest of all                  -111174.21667  1.526     Ho +3.96,+3.96,+3.97,+3.96 Re -0.00,-0.01,-0.01,-0.00,-0.00,-0.01
each element's lowest filling  -111174.21667  1.526     Ho +3.96,+3.96,+3.97,+3.96 Re -0.00,-0.01,-0.01,-0.00,-0.00,-0.01
Our code's search              -111174.21653  1.523     Ho +3.96,+3.96,+3.97,+3.96 Re -0.00,-0.01,-0.01,-0.00,-0.01,-0.01
U-ramping                      -111174.19339  1.515     Ho +3.96,+3.96,+3.96,+3.96 Re -0.00,-0.01,-0.01,-0.00,-0.00,-0.01

Unlike fillings after relaxation of the cell and atoms in r²SCAN+U+D4, polymorph S9. The spin orders are calculated on filling 2
state      atoms  volume (Å³ an atom)  space group  E (eV)         gap (eV)  moments (μB)
filling 1  46     7.843                P1           -111177.0811   1.747     Ho +3.96,+3.96,+3.97,+3.96 Re -0.00,-0.01,-0.01,-0.00,-0.00,-0.01
filling 2  46     7.844                P1           -111177.08126  1.748     Ho +3.96,+3.96,+3.97,+3.96 Re -0.00,-0.01,-0.01,-0.00,-0.00,-0.01
filling 3  46     7.957                P1           -111176.90931  1.859     Ho +3.96,+3.97,+3.96,+3.97 Re +0.57,+0.02,+0.00,+0.00,-0.00,-0.01

The same in HSE06+D4, polymorph S9
state      E (eV)         gap (eV)  moments (μB)
filling 2  -111082.36522  1.807     Ho +3.96,+3.96,+3.96,+3.95 Re -0.00,-0.00,-0.00,-0.00,-0.00,-0.01
filling 3  -111081.55488  1.145     Ho +3.96,+3.96,+3.96,+3.96 Re +0.50,+0.05,+0.02,+0.01,+0.00,-0.00

The primitive cell to which the supercells and wavevectors below refer, and its spins, polymorph S9
a =   7.0438   0.0133   0.0323  (Å; length 7.044)
b =   3.5004   6.9002   0.0209  (Å; length 7.737)
c =   3.2527   0.7315   7.4460  (Å; length 8.158)
element  fractional position   moment (μB)
Ho       0.5634 0.8091 0.6847  +3.96
Ho       0.3198 0.4027 0.7620  +3.96
Ho       0.5694 0.3968 0.2031  +3.97
Ho       0.1668 0.0327 0.2665  +3.96

Collinear spin orders in r²SCAN+U, polymorph S9: the lowest 14 of 37, each against parallel spins in its own supercell (rows of the matrix on the primitive cell)
supercell    spins     above parallel (meV a primitive cell)  gap (eV)
100/020/001  udddduuu  0.038                                  1.72
101/011/002  udddduuu  0.098                                  1.72
110/020/001  udddduuu  0.101                                  1.73
100/010/002  uuuuuuud  0.227                                  1.72
101/011/002  udduduud  0.264                                  1.72
200/010/001  udddduuu  0.288                                  1.71
100/020/001  udduduud  0.308                                  1.72
100/011/002  udddduuu  0.329                                  1.72
100/010/001  uddu      0.347                                  1.72
200/010/001  uuuudddd  0.349                                  1.71
100/011/002  uudddduu  0.358                                  1.72
100/010/001  uduu      0.361                                  1.72
100/011/002  udduduud  0.431                                  1.72
101/010/002  ududdudu  0.439                                  1.73

The order that is called the lowest from here on, polymorph S9
uuuu in 100/010/001

Heisenberg fit, E = −Σ J s·s′ over pairs of unit spins within 7.0 Å, polymorph S9: 37 orders, rms energy 0.523 meV, rms miss of an order that is left out 0.118 meV
pair   distance (Å)  pairs a cell  J (meV)         error (meV)
Ho–Ho  4.02–4.03     2             -0.020          0.008
Ho–Ho  4.18–4.23     2             0.060           0.009
Ho–Ho  4.40–4.47     2             0.007           0.008
Ho–Ho  4.58–4.64     3             0.043           0.007
Ho–Ho  4.75–4.76     2             0.039           0.008
Ho–Ho  4.96–5.01     2             0.038           0.009
Ho–Ho  5.07–5.07     1             0.036           0.013
Ho–Ho  5.17–5.17     1             0.060           0.013
Ho–Ho  5.44–5.44     1             0.011           0.012
Ho–Ho  5.59–5.65     2             -0.020          0.008
Ho–Ho  6.17–6.17     1             not determined
Ho–Ho  6.28–6.28     1             not determined
Ho–Ho  6.46–6.46     1             not determined
Ho–Ho  6.64–6.70     2             not determined
Ho–Ho  7.00–7.00     1             not determined

Our DFT code, HSE06, polymorph S9, the lowest order, run in supercell 100/020/001
Crystal: 92 atoms, lattice volume = 721.604 Å³
Magnetization: 32.0000 μB (226.0000 up, 194.0000 down)
Absolute magnetization: 32.5556 μB (∫|ρ↑−ρ↓|, with the PAW one-centre terms)
E sigma→0 (E₀):  -222152.062945 eV

Our DFT code, HSE06, polymorph S9, a rival (udddduuu in 100/020/001), run in supercell 100/020/001
Crystal: 92 atoms, lattice volume = 721.604 Å³
Magnetization: 0.0000 μB (210.0000 up, 210.0000 down)
Absolute magnetization: 32.5243 μB (∫|ρ↑−ρ↓|, with the PAW one-centre terms)
E sigma→0 (E₀):  -222152.062987 eV

That rival above the lowest order, polymorph S9. It is the closest among the orders that fit one supercell with the lowest, kept their moments before the hybrid and differ from it in the fitted pairs' alignments. The hybrid's difference is rounded to a hundredth of a meV
functional  meV a primitive cell
r²SCAN+U    0.038
HSE06       -0.020

Classical Monte Carlo on the fitted couplings, without anisotropy, polymorph S9. Those that aren't determined keep the damped fit's own values. The order parameter m is the root of the spins' share in their strongest wavevector, and the other columns are the largest cell's. χ is from the net moment's mean square with nothing subtracted, so in a cell with a net moment it grows with the cell
T (K)  m, 384 spins  m, 1152 spins  m, 4800 spins  C (k_B a spin)  χ (μB/T a spin)  net moment / saturation  wavevector
0.189  0.885         0.878          0.872          0.79            6.78e+04         0.872                    0 0 0
0.251  0.844         0.835          0.827          1.23            4.59e+04         0.826                    0 0 0
0.333  0.780         0.767          0.757          1.42            2.9e+04          0.757                    0 0 0
0.443  0.679         0.664          0.645          1.19            1.58e+04         0.644                    0 0 0
0.587  0.436         0.347          0.288          2.53            2.45e+03         0.286                    0 0 0
0.779  0.234         0.151          0.085          0.65            39.8             0.039                    0.083 0.1 0.1
1.03   0.204         0.128          0.068          0.38            11.8             0.025                    0 0.1 0
1.37   0.197         0.121          0.063          0.24            5.75             0.020                    0.083 0 0.1

Peaks in that Monte Carlo, polymorph S9
spins  peak of m's variance (K)  maximum of smoothed C (K)  its height (k_B a spin)
384    0.61                      0.587                      1.65
1152   0.59                      0.587                      2.18
4800   0.59                      0.547                      2.06
peak of m's variance for 8 sets of couplings drawn from the fit's errors, each cooled through half as many temperatures, 384 spins (K): 0.59, 0.62, 0.65, 0.57, 0.59, 0.58, 0.63, 0.65
their standard deviation (K): 0.03
m at the lowest temperature (0.0301 K), from the smallest cell to the largest: 0.983, 0.982, 0.981
the largest cell's strongest wavevector at the 43 temperatures below the peak: 0 0 0 at 43
its highest m there: 0.981

The lowest order after its own relaxation in r²SCAN+U+D4, polymorph S9
state         atoms  volume (Å³ an atom)  space group  E (eV)         gap (eV)  moments (μB)
lowest order  46     7.844                P1           -111177.08126  1.748     Ho +3.96,+3.96,+3.97,+3.96 Re -0.00,-0.01,-0.01,-0.00,-0.00,-0.01



Our DFT code, the lowest of the runs with spin–orbit coupling, polymorph S9. Fully relativistic potentials give this energy a zero of its own.
  R²SCAN+U gives a shell that isn't half full too little orbital moment, in an f shell by several times, so its orbital and total
  moments here are unreliable
Magnetization: |M| = 15.7989 μB,  M = (-0.0020, -0.0002, +15.7989) μB
E sigma→0 (E₀):  -110942.915697 eV
--- Hubbard shell moments (per corrected site; Tr N in electrons; μ in μ_B) ---
  shell 0 (Ho): Tr N=10.0025  μ_S=(-0.0003, -0.0001, +3.8909)  μ_L=(-0.0037, -0.0013, +1.0597)  μ=(-0.0040, -0.0014, +4.9506)
  shell 1 (Ho): Tr N=10.0072  μ_S=(-0.0000, +0.0004, +3.8873)  μ_L=(+0.0008, +0.0040, +1.0632)  μ=(+0.0008, +0.0044, +4.9505)
  shell 2 (Ho): Tr N=10.0056  μ_S=(-0.0001, +0.0002, +3.8902)  μ_L=(-0.0010, +0.0036, +1.0628)  μ=(-0.0011, +0.0039, +4.9529)
  shell 3 (Ho): Tr N=10.0015  μ_S=(+0.0002, -0.0001, +3.8924)  μ_L=(+0.0021, -0.0008, +1.0597)  μ=(+0.0023, -0.0009, +4.9521)
  shell 4 (Re): Tr N=6.0731  μ_S=(-0.0006, +0.0004, -0.0054)  μ_L=(-0.0002, -0.0006, -0.0019)  μ=(-0.0008, -0.0002, -0.0073)
  (the other shells' lines are left out)

Our DFT code, high-frequency dielectric tensor by linear response in HSE06, polymorph S9, and the hybrid's share of exact exchange
  6.501   -0.029   -0.183
 -0.029    6.386   -0.055
 -0.181   -0.056    6.595
3 / trace = 3 / 19.483 = 0.154
Our DFT code warned that the k-mesh looks too coarse for this response.

On the structure relaxed in r2SCAN+EpsX+D4, polymorph S9 (46 atoms, P1, 7.727 Å³ an atom). The gaps are between the points of a coarse k-mesh, and so are upper limits
method and order              E (eV)         gap (eV)  net moment (μB)  moments (μB)
r2SCAN+EpsX+D4, lowest order  -111175.5647   1.986     16.0             Ho +3.96,+3.97,+3.97,+3.97 Re -0.00,-0.00,-0.01,-0.00,-0.00,-0.01
HSE06+D4, lowest order        -111082.53697  1.686     16.0             Ho +3.96,+3.96,+3.96,+3.96 Re -0.00,-0.00,-0.00,-0.00,-0.00,-0.01

The lowest order's own cell after that relaxation, and its moments over 0.3 μB, polymorph S9
a =   7.0158   0.0078   0.0194  (Å; length 7.016)
b =   3.4813   6.8360   0.0174  (Å; length 7.671)
c =   3.2257   0.7256   7.4253  (Å; length 8.128)
element  fractional position   moment (μB)
Ho       0.5681 0.8091 0.6858  +3.96
Ho       0.3260 0.4002 0.7604  +3.97
Ho       0.5666 0.3939 0.2031  +3.97
Ho       0.1723 0.0277 0.2637  +3.97
